# More states and competing phases in DFT: KV12Ag2Au9O36

DFT here is VASP in r²SCAN+rVV10.

V2AuO6, as DFT relaxed it:
P-1; a 3.610, b 4.979, c 6.616, α 67.9, β 83.8, γ 69.8
V 2i 0.151 0.639 0.631
Au 1a 0.000 0.000 0.000
O 2i 0.995 0.963 0.699
O 2i 0.229 0.356 0.875
O 2i 0.322 0.384 0.436
V has 5 O at 1.67–2.04 Å, not counting any longer bonds; Au has 4 O at 2.07 Å.

The relaxation of V2AuO6 on the coarser k-mesh, printed by the script:
step   energy/eV  volume/Å³  force/(eV/Å)  pressure/GPa  cycles
   1  -132.89268    125.229        0.6777        -2.173      27
   2  -132.91056    122.733        0.6518        -1.751      12
   3  -132.95949    118.507        0.3938         -0.63      14
   4  -132.97619    115.223        0.3195        -0.157      13
   5  -132.98056    116.175        0.1274         0.446      13
   6  -132.98691    116.393        0.1172         -0.03      12
   7  -132.99648    114.717        0.2259        -0.497      14
   8   -133.0015    112.101         0.469        -1.003      14
   9  -133.01288    111.401        0.3369        -0.786      14
  10  -133.04746     108.23        0.2583        -0.544      14
  11  -133.08094     104.13        0.9462         0.242      13
  12  -133.09386    102.083        0.8454          1.84      13
  13  -133.09918    105.037        0.6569         0.322      12
  14  -133.14514    103.801        0.2385          0.65      12
  15  -133.14474    103.754        0.4111         0.236      13
  16  -133.16399    104.055        0.1146        -0.121      13
  17  -133.16451    103.514        0.1203         0.573      14
  18  -133.16536    103.821        0.0582          0.01      13
  19  -133.16539    103.848        0.0583        -0.034      12
  20  -133.16592    103.797        0.0203         0.054      11
  21  -133.17652    103.797        0.1567        -0.162      12
  22  -133.18054    103.417         0.039        -0.057      11
  23  -133.18066    103.385        0.0036         0.058      12

VASP's OSZICAR for V2AuO6, on the final 10×8×6 k-mesh:
       N       E                     dE             d eps       ncg     rms          rms(c)
DAV:   1    -0.136814889712E+03   -0.13681E+03   -0.85650E+00 47704   0.794E+01    0.155E+01
DAV:   2    -0.138010103891E+03   -0.11952E+01   -0.22458E+01 49752   0.109E+02    0.261E+01
DAV:   3    -0.133475447861E+03    0.45347E+01   -0.70465E+00 49728   0.109E+02    0.450E+00
DAV:   4    -0.133307464190E+03    0.16798E+00   -0.94235E-01 50202   0.955E+00    0.322E+00
DAV:   5    -0.133267203317E+03    0.40261E-01   -0.52156E-02 50504   0.354E+00    0.263E+00
DAV:   6    -0.133193907065E+03    0.73296E-01   -0.84062E-02 48566   0.782E+00    0.937E-01
DAV:   7    -0.133202687639E+03   -0.87806E-02   -0.95430E-02 50768   0.684E+00    0.154E+00
DAV:   8    -0.133198937382E+03    0.37503E-02   -0.15595E-02 48440   0.149E+00    0.132E+00
DAV:   9    -0.133198419696E+03    0.51769E-03   -0.58448E-04 52432   0.288E-01    0.131E+00
DAV:  10    -0.133198640839E+03   -0.22114E-03   -0.68152E-05 53288   0.130E-01    0.132E+00
DAV:  11    -0.133191934241E+03    0.67066E-02   -0.41736E-03 48035   0.162E+00    0.954E-01
DAV:  12    -0.133186907247E+03    0.50270E-02   -0.12950E-02 47010   0.250E+00    0.380E-01
DAV:  13    -0.133186497845E+03    0.40940E-03   -0.12885E-03 50592   0.602E-01    0.308E-01
DAV:  14    -0.133186115389E+03    0.38246E-03   -0.44364E-04 52680   0.331E-01    0.218E-01
DAV:  15    -0.133185832615E+03    0.28277E-03   -0.83921E-04 49880   0.477E-01    0.131E-01
DAV:  16    -0.133185766966E+03    0.65649E-04   -0.38036E-04 51528   0.230E-01    0.575E-02
DAV:  17    -0.133185753469E+03    0.13496E-04   -0.86056E-05 49744   0.208E-01    0.218E-02
DAV:  18    -0.133185753332E+03    0.13754E-06   -0.18571E-05 38000   0.620E-02
   1 F= -.13318575E+03 E0= -.13318066E+03  d E =-.101818E-01

AuO, as DFT relaxed it:
C2/c; a 13.117, b 3.687, c 5.620, α 90.0, β 113.9, γ 90.0
Au 4a 0.000 0.000 0.000
Au 4c 0.250 0.250 0.000
O 8f 0.165 0.898 0.125
Au has 2 or 4 O at 2.02 Å.

The relaxation of AuO on the coarser k-mesh, printed by the script:
step   energy/eV  volume/Å³  force/(eV/Å)  pressure/GPa  cycles
   1  -221.57118    129.953        0.0287        -1.402       9
   2   -221.5992    127.348        0.0425        -0.221      11
   3  -221.61903    125.681        0.0386        -0.106      10
   4  -221.62546    124.196        0.0199         0.065      12

VASP's OSZICAR for AuO, on the final 9×7×6 k-mesh:
       N       E                     dE             d eps       ncg     rms          rms(c)
DAV:   1    -0.221645209377E+03   -0.22165E+03   -0.23555E+00 34992   0.207E+01    0.908E+00
DAV:   2    -0.221629672731E+03    0.15537E-01   -0.15805E-01 39272   0.817E+00    0.491E+00
DAV:   3    -0.221630656398E+03   -0.98367E-03   -0.39311E-02 39344   0.368E+00    0.257E+00
DAV:   4    -0.221630108620E+03    0.54778E-03   -0.82334E-03 40832   0.168E+00    0.153E-01
DAV:   5    -0.221630002029E+03    0.10659E-03   -0.12596E-03 38800   0.456E-01    0.834E-02
DAV:   6    -0.221629993094E+03    0.89356E-05   -0.27725E-04 41192   0.203E-01    0.831E-02
DAV:   7    -0.221629999875E+03   -0.67817E-05   -0.46577E-05 33480   0.133E-01    0.240E-02
DAV:   8    -0.221630000770E+03   -0.89443E-06   -0.57720E-06 16816   0.572E-02
   1 F= -.22163000E+03 E0= -.22162657E+03  d E =-.686713E-02

AgAuO2, as DFT relaxed it:
P21/c; a 5.681, b 3.753, c 5.479, α 90.0, β 105.2, γ 90.0
Ag 2d 0.500 0.500 0.000
Au 2a 0.000 0.500 0.500
O 4e 0.200 0.196 0.779
Ag has 2 O at 2.14 Å; Au has 4 O at 2.01 Å.

The relaxation of AgAuO2 on the coarser k-mesh, printed by the script:
step   energy/eV  volume/Å³  force/(eV/Å)  pressure/GPa  cycles
   1  -161.30774    116.204        0.0565        -2.007       9
   2  -161.33003    113.871        0.0438         -0.62      12
   3  -161.33239    112.572        0.0217         0.055      11
   4  -161.33324     112.77        0.0019          0.01      11

VASP's OSZICAR for AgAuO2, on the final 6×5×4 k-mesh:
       N       E                     dE             d eps       ncg     rms          rms(c)
DAV:   1    -0.161345578270E+03   -0.16135E+03   -0.24110E+00  9600   0.195E+01    0.713E+00
DAV:   2    -0.161334528840E+03    0.11049E-01   -0.15461E-01 10864   0.684E+00    0.402E+00
DAV:   3    -0.161333259198E+03    0.12696E-02   -0.14823E-02 10528   0.184E+00    0.118E+00
DAV:   4    -0.161333330328E+03   -0.71130E-04   -0.15799E-03 10112   0.525E-01    0.144E-01
DAV:   5    -0.161333295746E+03    0.34582E-04   -0.37274E-04 11184   0.243E-01    0.479E-02
DAV:   6    -0.161333311982E+03   -0.16236E-04   -0.33011E-05  7232   0.974E-02    0.295E-02
DAV:   7    -0.161333323623E+03   -0.11641E-04   -0.95458E-06  4944   0.453E-02    0.567E-03
DAV:   8    -0.161333322672E+03    0.95096E-06   -0.23757E-06  3872   0.305E-02
   1 F= -.16133332E+03 E0= -.16133332E+03  d E =-.245734E-13

AgAu2O4, as DFT relaxed it:
I41/a (origin choice 1); a 5.819, b 5.819, c 10.539, α 90.0, β 90.0, γ 90.0
Ag 4b 0.500 0.000 0.250
Au 8c 0.250 0.500 0.375
O 16f 0.206 0.686 0.533
Ag has 4 O at 2.21 Å; Au has 4 O at 2.00 Å.

The relaxation of AgAu2O4 on the coarser k-mesh, printed by the script:
step   energy/eV  volume/Å³  force/(eV/Å)  pressure/GPa  cycles
   1  -284.39682    183.037        0.0786        -1.997      18
   2   -284.4449    178.329        0.0296        -0.081      14
   3  -284.44542     178.42        0.0053         0.097      12

VASP's OSZICAR for AgAu2O4, on the final 5×5×5 k-mesh:
       N       E                     dE             d eps       ncg     rms          rms(c)
DAV:   1     0.505267920090E+04    0.50527E+04   -0.86045E+04  8864   0.257E+03
DAV:   2     0.533755346576E+03   -0.45189E+04   -0.43235E+04  8424   0.125E+03
DAV:   3    -0.273560323417E+03   -0.80732E+03   -0.75741E+03 15360   0.685E+02
DAV:   4    -0.381882602613E+03   -0.10832E+03   -0.10332E+03 15832   0.280E+02
DAV:   5    -0.390228671225E+03   -0.83461E+01   -0.81272E+01 15888   0.862E+01
DAV:   6    -0.390898475433E+03   -0.66980E+00   -0.66190E+00 16120   0.211E+01    0.626E+01
DAV:   7    -0.287933716632E+03    0.10296E+03   -0.60576E+01 14768   0.100E+02    0.361E+01
DAV:   8    -0.284184850885E+03    0.37489E+01   -0.21192E+01 16448   0.510E+01    0.316E+01
DAV:   9    -0.284590935924E+03   -0.40609E+00   -0.19062E+00 14128   0.113E+01    0.275E+01
DAV:  10    -0.284447229594E+03    0.14371E+00   -0.17200E+00 13504   0.181E+01    0.454E+00
DAV:  11    -0.284446128642E+03    0.11010E-02   -0.21304E-01 16328   0.508E+00    0.157E+00
DAV:  12    -0.284444382915E+03    0.17457E-02   -0.69844E-02 15784   0.241E+00    0.801E-01
DAV:  13    -0.284444992720E+03   -0.60980E-03   -0.77043E-03 14576   0.122E+00    0.446E-01
DAV:  14    -0.284445249284E+03   -0.25656E-03   -0.32085E-03 15928   0.659E-01    0.224E-01
DAV:  15    -0.284445368784E+03   -0.11950E-03   -0.52180E-04 15504   0.228E-01    0.158E-01
DAV:  16    -0.284445518033E+03   -0.14925E-03   -0.20232E-04 15840   0.205E-01    0.330E-02
DAV:  17    -0.284445521354E+03   -0.33215E-05   -0.37984E-05 11136   0.537E-02
   1 F= -.28444552E+03 E0= -.28444552E+03  d E =-.910687E-18  mag=     1.9996

AgAu7, as DFT relaxed it:
Fm-3m; a 8.198, b 8.198, c 8.198, α 90.0, β 90.0, γ 90.0
Ag 4a 0.000 0.000 0.000
Au 24d 0.000 0.750 0.750
Au 4b 0.500 0.000 0.000
Ag has 12 neighbours at 2.90 Å; Au has 12 neighbours at 2.90 Å.

The relaxation of AgAu7 on the coarser k-mesh, printed by the script:
step   energy/eV  volume/Å³  force/(eV/Å)  pressure/GPa  cycles
   1   -364.7807    142.079             0        -3.927       9
   2  -364.82719    137.881             0          0.44      10
   3  -364.82777    138.293             0         0.064      10
   4   -364.9662    138.293             0        -0.583       9
   5   -364.9672    137.753             0         -0.01      12

VASP's OSZICAR for AgAu7, on the final 7×7×7 k-mesh:
       N       E                     dE             d eps       ncg     rms          rms(c)
DAV:   1    -0.365046591737E+03   -0.36505E+03   -0.37720E+00  5960   0.207E+01    0.110E+01
DAV:   2    -0.364975853190E+03    0.70739E-01   -0.24807E-01  7240   0.578E+00    0.738E+00
DAV:   3    -0.364975884388E+03   -0.31198E-04   -0.77478E-02  7024   0.238E+00    0.598E-01
DAV:   4    -0.364972468647E+03    0.34157E-02   -0.18156E-02  5984   0.212E+00    0.180E-01
DAV:   5    -0.364972555595E+03   -0.86949E-04   -0.12851E-03  6160   0.623E-01    0.843E-02
DAV:   6    -0.364972606649E+03   -0.51054E-04   -0.19907E-04  6088   0.189E-01    0.476E-02
DAV:   7    -0.364972619239E+03   -0.12590E-04   -0.33269E-05  5064   0.786E-02    0.166E-02
DAV:   8    -0.364972622464E+03   -0.32248E-05   -0.17064E-06  2600   0.253E-02    0.346E-03
DAV:   9    -0.364972622601E+03   -0.13789E-06   -0.17347E-06  2432   0.169E-02
   1 F= -.36497262E+03 E0= -.36496720E+03  d E =-.108376E-01

VO3, as DFT relaxed it:
C2/m; a 11.619, b 3.592, c 10.424, α 90.0, β 94.1, γ 90.0
V 4i 0.925 0.000 0.851
V 4i 0.716 0.500 0.849
O 4i 0.888 0.500 0.882
O 4i 0.574 0.500 0.909
O 4i 0.753 0.000 0.889
O 4i 0.927 0.000 0.702
O 4i 0.695 0.500 0.700
O 4i 0.549 0.000 0.524
V has 5 O at 1.56–2.06 Å, not counting any longer bonds; O–O contacts of 1.21 Å.

The relaxation of VO3 on the coarser k-mesh, printed by the script:
step   energy/eV  volume/Å³  force/(eV/Å)  pressure/GPa  cycles
   1  -166.77257    260.255        1.1826        -3.096       5
   2  -166.79659    255.058        1.1241        -2.846      15
   3   -166.8274    249.999        0.9958        -2.531      20
   4  -166.85893    245.003        0.8245        -2.128      24
   5  -166.88974    239.995        0.7547        -1.602      19
   6  -166.91683    234.906        0.6421        -0.947      23
   7    -166.938    229.743        0.4307        -0.117      22
   8  -166.94797     224.32         0.398         0.869      22
   9  -166.95307    224.754        0.3303         0.564      20
  10   -166.9605    224.276        0.5847          0.01      18
  11  -166.95241    224.196        1.3076        -0.083      21
  12  -166.97267    221.709        0.4401        -0.157      14
  13  -166.97762    219.516        0.1386         0.141      14
  14  -166.97807    218.607        0.3438         0.001      18
  15  -166.97969    219.086        0.1019         0.141      12
  16  -166.98028    219.049        0.0526         0.027      15
  17  -166.98068    217.436        0.0632        -0.128      17
  18  -166.98159    217.659        0.0586        -0.116      12
  19  -166.98212    218.018        0.0555         -0.19      12
  20  -166.98204     217.54        0.0317        -0.171      17
  21  -166.98154    215.861        0.0982          0.04      12
  22  -166.98206    216.948         0.013        -0.058      19

VASP's OSZICAR for VO3, on the final 7×4×3 k-mesh:
       N       E                     dE             d eps       ncg     rms          rms(c)
DAV:   1    -0.166980523515E+03   -0.16698E+03   -0.37416E-05 18177   0.832E-02    0.825E-03
DAV:   2    -0.166980522703E+03    0.81141E-06   -0.29394E-06 13864   0.344E-02    0.599E-03
DAV:   3    -0.166980522526E+03    0.17666E-06   -0.22379E-06 12272   0.239E-02    0.222E-03
DAV:   4    -0.166980522976E+03   -0.44951E-06   -0.11130E-06 11144   0.197E-02    0.205E-03
DAV:   5    -0.166980522796E+03    0.18043E-06   -0.73111E-07 10058   0.128E-02
   1 F= -.16698052E+03 E0= -.16698052E+03  d E =-.154407E-11  mag=     2.0000

V4AgO10, as DFT relaxed it:
Cm; a 11.495, b 3.623, c 8.741, α 90.0, β 90.7, γ 90.0
V 2a 0.439 0.500 0.671
V 2a 0.066 0.000 0.332
V 2a 0.233 0.000 0.674
V 2a 0.270 0.500 0.324
Ag 2a 0.091 0.500 0.975
O 2a 0.403 0.000 0.641
O 2a 0.100 0.500 0.363
O 2a 0.263 0.500 0.630
O 2a 0.242 0.000 0.377
O 2a 0.463 0.500 0.853
O 2a 0.058 0.000 0.147
O 2a 0.210 0.000 0.855
O 2a 0.276 0.500 0.143
O 2a 0.083 0.000 0.600
O 2a 0.420 0.500 0.392
V has 5 O at 1.58–2.05 Å, not counting any longer bonds; Ag has 7 O at 2.39–2.57 Å.

The relaxation of V4AgO10 on the coarser k-mesh, printed by the script:
step   energy/eV  volume/Å³  force/(eV/Å)  pressure/GPa  cycles
   1  -174.68688    188.861        0.9289        -3.323       5
   2  -174.73415    185.097        0.8861        -2.168      13
   3  -174.77827    182.147        0.5614        -0.794      16
   4    -174.757     180.19        0.5837         1.253      15
   5  -174.79022     182.33        0.2078         0.152      15
   6  -174.79577    181.772        0.1277         0.296      13
   7  -174.79801    182.073        0.0489         -0.02      15
   8  -174.79809    181.933        0.0227         0.102      13
   9  -174.79825    181.984        0.0154         0.148      15

VASP's OSZICAR for V4AgO10, on the final 10×6×4 k-mesh:
       N       E                     dE             d eps       ncg     rms          rms(c)
DAV:   1     0.362203237259E+04    0.36220E+04   -0.65586E+04 46152   0.213E+03
DAV:   2     0.519241440549E+03   -0.31028E+04   -0.29879E+04 56576   0.125E+03
DAV:   3    -0.141471720104E+03   -0.66071E+03   -0.61216E+03 77324   0.664E+02
DAV:   4    -0.260757966098E+03   -0.11929E+03   -0.11165E+03 80392   0.317E+02
DAV:   5    -0.278317514753E+03   -0.17560E+02   -0.16830E+02 80400   0.106E+02
DAV:   6    -0.281475818400E+03   -0.31583E+01   -0.30572E+01 80424   0.489E+01    0.504E+01
DAV:   7    -0.180062572294E+03    0.10141E+03   -0.60855E+01 70152   0.121E+02    0.254E+01
DAV:   8    -0.177569070883E+03    0.24935E+01   -0.62253E+01 75080   0.981E+01    0.265E+01
DAV:   9    -0.180464901615E+03   -0.28958E+01   -0.76333E+00 79672   0.300E+01    0.311E+01
DAV:  10    -0.175288232082E+03    0.51767E+01   -0.38954E+00 74960   0.513E+01    0.201E+01
DAV:  11    -0.175502953654E+03   -0.21472E+00   -0.75908E-01 77920   0.103E+01    0.192E+01
DAV:  12    -0.176773514774E+03   -0.12706E+01   -0.90029E-01 77256   0.163E+01    0.196E+01
DAV:  13    -0.175152975768E+03    0.16205E+01   -0.95956E-01 75424   0.230E+01    0.133E+01
DAV:  14    -0.175027963447E+03    0.12501E+00   -0.23063E-01 78592   0.577E+00    0.115E+01
DAV:  15    -0.175021380709E+03    0.65827E-02   -0.15521E-02 80160   0.153E+00    0.112E+01
DAV:  16    -0.175017452328E+03    0.39284E-02   -0.16191E-02 75568   0.129E+00    0.103E+01
DAV:  17    -0.175041340081E+03   -0.23888E-01   -0.10744E-02 79632   0.116E+00    0.956E+00
DAV:  18    -0.175049248862E+03   -0.79088E-02   -0.34137E-03 80376   0.550E-01    0.882E+00
DAV:  19    -0.175007159774E+03    0.42089E-01   -0.10448E-02 79976   0.175E+00    0.687E+00
DAV:  20    -0.174959482871E+03    0.47677E-01   -0.10063E-02 79464   0.163E+00    0.602E+00
DAV:  21    -0.174955899446E+03    0.35834E-02   -0.99615E-04 80496   0.380E-01    0.595E+00
DAV:  22    -0.174951977437E+03    0.39220E-02   -0.11055E-04 73720   0.178E-01    0.593E+00
DAV:  23    -0.174945984872E+03    0.59926E-02   -0.16473E-04 60288   0.205E-01    0.586E+00
DAV:  24    -0.174898836536E+03    0.47148E-01   -0.12370E-02 78624   0.185E+00    0.508E+00
DAV:  25    -0.174855227207E+03    0.43609E-01   -0.20586E-02 78144   0.225E+00    0.398E+00
DAV:  26    -0.174846104558E+03    0.91226E-02   -0.41400E-03 80480   0.714E-01    0.357E+00
DAV:  27    -0.174824958457E+03    0.21146E-01   -0.70459E-03 78608   0.161E+00    0.273E+00
DAV:  28    -0.174804911740E+03    0.20047E-01   -0.24482E-02 76264   0.269E+00    0.120E+00
DAV:  29    -0.174803596616E+03    0.13151E-02   -0.54917E-03 79928   0.711E-01    0.915E-01
DAV:  30    -0.174803157096E+03    0.43952E-03   -0.46401E-04 80320   0.246E-01    0.750E-01
DAV:  31    -0.174801446683E+03    0.17104E-02   -0.14525E-03 78888   0.785E-01    0.328E-01
DAV:  32    -0.174801175819E+03    0.27086E-03   -0.82303E-04 77448   0.312E-01    0.141E-01
DAV:  33    -0.174801104916E+03    0.70903E-04   -0.54571E-05 53096   0.126E-01    0.977E-02
DAV:  34    -0.174801061440E+03    0.43477E-04   -0.57174E-05 58520   0.919E-02    0.557E-02
DAV:  35    -0.174801046239E+03    0.15201E-04   -0.22085E-05 41952   0.589E-02    0.351E-02
DAV:  36    -0.174801034609E+03    0.11630E-04   -0.12965E-05 33992   0.602E-02    0.800E-03
DAV:  37    -0.174801035086E+03   -0.47636E-06   -0.11611E-05 36008   0.395E-02
   1 F= -.17480104E+03 E0= -.17479455E+03  d E =-.129795E-01  mag=     1.0000

V2AgO6, as DFT relaxed it:
P-1; a 3.588, b 4.973, c 6.581, α 68.8, β 88.4, γ 69.5
V 2i 0.178 0.631 0.638
Ag 1a 0.000 0.000 0.000
O 2i 0.017 0.961 0.695
O 2i 0.299 0.347 0.882
O 2i 0.308 0.390 0.434
V has 5 O at 1.66–2.04 Å, not counting any longer bonds; Ag has 6 O at 2.08–2.45 Å.

The relaxation of V2AgO6 on the coarser k-mesh, printed by the script:
step   energy/eV  volume/Å³  force/(eV/Å)  pressure/GPa  cycles
   1  -102.97099     121.03        0.5659        -2.895      24
   2  -102.98679    118.618        0.5519        -2.284      12
   3  -103.03675    115.695        0.3031         -1.23      14
   4  -103.06263    113.312        0.2493         0.191      13
   5  -103.07795    111.462         0.662         -0.16      13
   6  -103.10714    109.701        0.6012         0.293      12
   7  -103.14272    105.955        0.9355         0.445      14
   8  -103.18257    104.004        0.6676         0.767      14
   9  -103.18482    101.675        0.8106         1.617      15
  10  -103.16801    104.584         0.736        -0.465      13
  11  -103.23343     102.25        0.2661         0.463      13
  12  -103.24033    102.216        0.1352          0.03      46
  13  -103.25559    102.211        0.1093         -0.13       5
  14  -103.24547    101.157        0.1583          0.85      12
  15  -103.25742    102.051        0.0487         0.124      12
  16   -103.2583    101.767        0.0269         0.205      11
  17  -103.25893    101.912        0.0174         0.019      13

VASP's OSZICAR for V2AgO6, on the final 10×8×6 k-mesh:
       N       E                     dE             d eps       ncg     rms          rms(c)
DAV:   1     0.201510355974E+04    0.20151E+04   -0.42300E+04 61816   0.212E+03
DAV:   2     0.178746170134E+03   -0.18364E+04   -0.17554E+04 75170   0.115E+03
DAV:   3    -0.133899696864E+03   -0.31265E+03   -0.28646E+03 99525   0.493E+02
DAV:   4    -0.167812040799E+03   -0.33912E+02   -0.32162E+02107032   0.187E+02
DAV:   5    -0.170015999292E+03   -0.22040E+01   -0.21042E+01 99184   0.419E+01
DAV:   6    -0.170222020536E+03   -0.20602E+00   -0.19918E+00106265   0.126E+01    0.392E+01
DAV:   7    -0.106931501383E+03    0.63291E+02   -0.29771E+01 89912   0.110E+02    0.202E+01
DAV:   8    -0.105337607110E+03    0.15939E+01   -0.30103E+01101864   0.927E+01    0.209E+01
DAV:   9    -0.104878568972E+03    0.45904E+00   -0.19079E+00 98038   0.218E+01    0.188E+01
DAV:  10    -0.104772887485E+03    0.10568E+00   -0.81454E-02104777   0.314E+00    0.181E+01
DAV:  11    -0.103724268762E+03    0.10486E+01   -0.17340E+00 95320   0.212E+01    0.646E+00
DAV:  12    -0.103292484802E+03    0.43178E+00   -0.54180E-01104658   0.191E+01    0.328E+00
DAV:  13    -0.103261055120E+03    0.31430E-01   -0.10881E-01 99168   0.700E+00    0.224E+00
DAV:  14    -0.103251136237E+03    0.99189E-02   -0.12392E-02104528   0.169E+00    0.148E+00
DAV:  15    -0.103246584453E+03    0.45518E-02   -0.50422E-02103496   0.354E+00    0.697E-01
DAV:  16    -0.103246057634E+03    0.52682E-03   -0.14134E-02105490   0.214E+00    0.652E-01
DAV:  17    -0.103246490531E+03   -0.43290E-03   -0.30838E-03 98976   0.129E+00    0.565E-01
DAV:  18    -0.103245061141E+03    0.14294E-02   -0.35603E-03103384   0.719E-01    0.220E-01
DAV:  19    -0.103244689407E+03    0.37173E-03   -0.40414E-04103368   0.381E-01    0.131E-01
DAV:  20    -0.103244762551E+03   -0.73144E-04   -0.15123E-04101736   0.153E-01    0.126E-01
DAV:  21    -0.103244849789E+03   -0.87238E-04   -0.21946E-04 98344   0.192E-01    0.100E-01
DAV:  22    -0.103244981934E+03   -0.13215E-03   -0.68783E-04101984   0.309E-01    0.667E-02
DAV:  23    -0.103245111515E+03   -0.12958E-03   -0.73643E-04103752   0.282E-01    0.531E-02
DAV:  24    -0.103245184429E+03   -0.72915E-04   -0.55795E-04101208   0.265E-01    0.283E-02
DAV:  25    -0.103245236691E+03   -0.52262E-04   -0.86557E-05 97616   0.945E-02    0.279E-02
DAV:  26    -0.103245241464E+03   -0.47730E-05   -0.60030E-05 88496   0.916E-02    0.204E-02
DAV:  27    -0.103245247534E+03   -0.60702E-05   -0.15795E-05 73784   0.523E-02    0.850E-03
DAV:  28    -0.103245248541E+03   -0.10066E-05   -0.11650E-05 54942   0.452E-02
   1 F= -.10324525E+03 E0= -.10324032E+03  d E =-.985614E-02  mag=     0.0014

KV4O10, as DFT relaxed it:
Cmcm; a 3.642, b 11.470, c 18.648, α 90.0, β 90.0, γ 90.0
K 4c 0.000 0.079 0.250
V 8f 0.000 0.435 0.081
V 8f 0.500 0.230 0.082
O 8f 0.500 0.081 0.452
O 8f 0.000 0.453 0.165
O 8f 0.500 0.211 0.167
O 8f 0.000 0.259 0.060
O 8f 0.500 0.400 0.435
K has 8 O at 2.81–2.83 Å; V has 5 O at 1.59–2.05 Å, not counting any longer bonds.

The relaxation of KV4O10 on the coarser k-mesh, printed by the script:
step   energy/eV  volume/Å³  force/(eV/Å)  pressure/GPa  cycles
   1  -335.69606    405.131        0.7849        -3.382      25
   2  -335.78265    397.067        0.7424        -2.281      13
   3  -335.84748    391.048        0.4699         -1.07      16
   4  -335.85161    388.617        0.2235         0.447      15
   5  -335.87418    389.091        0.0421        -0.001      13
   6  -335.87419    389.449        0.0132        -0.004      13

VASP's OSZICAR for KV4O10, on the final 10×6×2 k-mesh:
       N       E                     dE             d eps       ncg     rms          rms(c)
DAV:   1     0.668589514756E+04    0.66859E+04   -0.11227E+05 41688   0.207E+03
DAV:   2     0.117964282600E+04   -0.55063E+04   -0.52862E+04 60328   0.129E+03
DAV:   3    -0.187814348546E+03   -0.13675E+04   -0.12616E+04 73376   0.797E+02
DAV:   4    -0.497078528946E+03   -0.30926E+03   -0.29651E+03 74880   0.426E+02
DAV:   5    -0.542366934787E+03   -0.45288E+02   -0.44598E+02 74880   0.140E+02
DAV:   6    -0.550586859186E+03   -0.82199E+01   -0.81063E+01 74880   0.583E+01    0.739E+01
DAV:   7    -0.345459826811E+03    0.20513E+03   -0.14317E+02 68136   0.122E+02    0.390E+01
DAV:   8    -0.349513633049E+03   -0.40538E+01   -0.26131E+02 71040   0.125E+02    0.517E+01
DAV:   9    -0.347175021945E+03    0.23386E+01   -0.55358E+01 70848   0.804E+01    0.428E+01
DAV:  10    -0.339890152895E+03    0.72849E+01   -0.68778E+00 74848   0.284E+01    0.375E+01
DAV:  11    -0.337110428573E+03    0.27797E+01   -0.43442E+00 73920   0.184E+01    0.161E+01
DAV:  12    -0.336568488133E+03    0.54194E+00   -0.61068E+00 72440   0.260E+01    0.160E+01
DAV:  13    -0.336308984616E+03    0.25950E+00   -0.11158E+00 69496   0.117E+01    0.156E+01
DAV:  14    -0.336183973976E+03    0.12501E+00   -0.43040E-01 68152   0.869E+00    0.115E+01
DAV:  15    -0.336125200367E+03    0.58774E-01   -0.30573E-01 69632   0.594E+00    0.812E+00
DAV:  16    -0.335858449714E+03    0.26675E+00   -0.35494E-01 74696   0.665E+00    0.270E+00
DAV:  17    -0.335867963939E+03   -0.95142E-02   -0.14727E-01 72560   0.253E+00    0.898E-01
DAV:  18    -0.335873660947E+03   -0.56970E-02   -0.20728E-02 73056   0.143E+00    0.408E-01
DAV:  19    -0.335873163410E+03    0.49754E-03   -0.52633E-03 72312   0.612E-01    0.545E-01
DAV:  20    -0.335873784595E+03   -0.62119E-03   -0.19187E-03 70640   0.391E-01    0.168E-01
DAV:  21    -0.335873907560E+03   -0.12297E-03   -0.92501E-04 67976   0.307E-01    0.137E-01
DAV:  22    -0.335873895926E+03    0.11634E-04   -0.18827E-04 65528   0.131E-01    0.652E-02
DAV:  23    -0.335873846373E+03    0.49554E-04   -0.24484E-05 33224   0.780E-02    0.141E-02
DAV:  24    -0.335873845376E+03    0.99702E-06   -0.19002E-05 32496   0.519E-02
   1 F= -.33587385E+03 E0= -.33586328E+03  d E =-.211336E-01  mag=     2.0000
